# Excerpts of the magnetic runs: Mn2NiHgO6 (part 3 of 3)

These runs are our DFT code's, and start from VASP's structure. Unless another functional is named they are based on r²SCAN, with a Hubbard U where the polymorph has one.

The nominal charges in Mn2NiHgO6 are Mn +4, Ni +2, Hg +2 and O -2.

Starting structure, polymorph S5, as r²SCAN+rVV10 relaxed it
atoms  volume (Å³ an atom)
20     12.547

Our DFT code, linear response in r²SCAN+U, polymorph S5, in a first state, with U in = Mn 4.0 eV, Ni 4.0 eV, cell repeated 2×2×1
Crystal: 80 atoms, lattice volume = 1003.775 Å³
Mn (atom 12 and its equivalents): n₀ = 4.9390, χ₀ = -0.2903 eV⁻¹, χ = -0.1088 eV⁻¹, U = 5.742 eV
Mn (atom 13 and its equivalents): n₀ = 4.9395, χ₀ = -0.2920 eV⁻¹, χ = -0.1089 eV⁻¹, U = 5.755 eV
Ni (atom 16 and its equivalents): n₀ = 8.2363, χ₀ = -0.0707 eV⁻¹, χ = -0.0516 eV⁻¹, U = 5.224 eV

Our DFT code, linear response in r²SCAN+U, polymorph S5, in the lowest state of the search below, with U in = Mn 5.75 eV, Ni 5.22 eV, cell repeated 2×2×1
Crystal: 80 atoms, lattice volume = 1003.775 Å³
Mn (atom 12 and its equivalents): n₀ = 4.9140, χ₀ = -0.2595 eV⁻¹, χ = -0.1030 eV⁻¹, U = 5.857 eV
Mn (atom 13 and its equivalents): n₀ = 4.9154, χ₀ = -0.2600 eV⁻¹, χ = -0.1028 eV⁻¹, U = 5.883 eV
Ni (atom 16 and its equivalents): n₀ = 8.2154, χ₀ = -0.0603 eV⁻¹, χ = -0.0461 eV⁻¹, U = 5.113 eV

U by element, polymorph S5. The U used comes from the state before the last search, as the mean over that element's sites, and the last column is how far it moves when recalculated in that search's lowest state
element  U used (eV)  from             change (eV)
Mn       5.75         linear response  0.12
Ni       5.22         linear response  -0.11

Occupation-matrix control in r²SCAN+U, polymorph S5, Mn with 3 electrons: 12 of 12 starts converged, and the lowest 10 end within 1 meV an ion of each other
above lowest (eV an ion)  gap (eV)  moments (μB)
0.0000                    1.13      O |m| 0.00 to 0.19 Mn |m| 2.96 to 2.99 Ni +1.71,+1.71

Occupation-matrix control in r²SCAN+U, polymorph S5, Ni with 8 electrons: 12 of 12 starts converged (the shell has 10 high-spin fillings), and the lowest 10 are listed
start                               above lowest (eV an ion)  gap (eV)  moments (μB)
↑ z2 xz yz x2-y2 xy, ↓ xz yz xy     0.0000                    1.13      O |m| 0.00 to 0.19 Mn |m| 2.96 to 2.99 Ni +1.71,+1.71
↑ z2 xz yz x2-y2 xy, ↓ z2 xz yz     0.0000                    1.13      O |m| 0.00 to 0.19 Mn |m| 2.96 to 2.99 Ni +1.71,+1.71
↑ z2 xz yz xy, ↓ z2 xz yz xy        0.9170                    1.17      O |m| 0.06 to 0.23 Mn |m| 2.96 to 3.00 Ni +0.02,+0.02
↑ z2 xz yz x2-y2 xy, ↓ xz yz x2-y2  1.0505                    1.13      O |m| 0.01 to 0.19 Mn |m| 2.96 to 2.99 Ni +1.75,+1.75
↑ z2 xz yz x2-y2 xy, ↓ z2 xz xy     1.1073                    0.80      O |m| 0.01 to 0.19 Mn |m| 2.96 to 2.99 Ni +1.75,+1.75
↑ z2 xz yz x2-y2 xy, ↓ xz x2-y2 xy  1.1074                    0.80      O |m| 0.01 to 0.19 Mn |m| 2.96 to 2.99 Ni +1.75,+1.75
↑ z2 xz yz x2-y2 xy, ↓ yz x2-y2 xy  1.1404                    0.88      O |m| 0.03 to 0.19 Mn |m| 2.95 to 2.99 Ni +1.75,+1.75
↑ z2 xz yz x2-y2 xy, ↓ z2 yz xy     1.1404                    0.88      O |m| 0.03 to 0.19 Mn |m| 2.95 to 2.99 Ni +1.75,+1.75
↑ xz yz x2-y2 xy, ↓ xz yz x2-y2 xy  2.4876                    0.14      O |m| 0.08 to 0.22 Mn |m| 2.99 to 3.03 Ni -0.01,-0.01
↑ z2 xz yz x2-y2 xy, ↓ z2 x2-y2 xy  2.8268                    0.92      O |m| 0.04 to 0.19 Mn |m| 2.95 to 2.98 Ni +1.79,+1.79

U-ramping in r²SCAN+U, polymorph S5
share of U  E (eV)        gap (eV)
0           -61784.29583  1.158
0.1         -61782.56803  1.254
0.2         -61780.87506  1.273
0.4         -61777.5896   1.291
0.6         -61774.43784  1.273
0.8         -61771.42676  1.217
1           -61768.56969  1.131

The routes to the ground state at that U, polymorph S5. Each is named for its start, which the run is free to leave. The fillings tried have the nominal charge's count of electrons, or one within an electron of it. Where none of them beat the state that the search began with, an element's lowest filling is that state's
route                          E (eV)        gap (eV)  moments (μB)
lowest of all                  -61768.63123  1.428     O |m| 0.11 to 0.24 Mn +2.96,+2.99,+2.96,+2.99 Ni -1.71,-1.71
each element's lowest filling  -61768.56969  1.13      O |m| 0.00 to 0.19 Mn +2.96,+2.99,+2.96,+2.99 Ni +1.71,+1.71
Our code's search              -61768.63123  1.428     O |m| 0.11 to 0.24 Mn +2.96,+2.99,+2.96,+2.99 Ni -1.71,-1.71
U-ramping                      -61768.56969  1.131     O |m| 0.00 to 0.19 Mn +2.96,+2.99,+2.96,+2.99 Ni +1.71,+1.71

Unlike fillings after relaxation of the cell and atoms in r²SCAN+U+D4, polymorph S5. The spin orders are calculated on filling 1
state      atoms  volume (Å³ an atom)  space group  E (eV)        gap (eV)  moments (μB)
filling 1  20     13.17                P-1          -61770.61493  0.895     O |m| 0.02 to 0.25 Mn +3.17,+3.21,+3.17,+3.21 Ni +1.73,+1.73
filling 2  20     13.15                P-1          -61768.76308  0.944     O |m| 0.09 to 0.32 Mn +3.17,+3.22,+3.17,+3.22 Ni +0.01,+0.01

The same in HSE06+D4, polymorph S5
state      E (eV)        gap (eV)  moments (μB)
filling 1  -61707.34214  2.25      Mn +2.76,+2.78,+2.76,+2.78 Ni +1.70,+1.70
filling 2  -61705.98515  2.078     O |m| 0.00 to 0.12 Mn +2.75,+2.79,+2.75,+2.79 Ni +0.02,+0.02

The primitive cell to which the supercells and wavevectors below refer, and its spins, polymorph S5
a =   5.9214  -0.0080  -0.0167  (Å; length 5.921)
b =  -1.3220   6.2789  -0.0278  (Å; length 6.417)
c =  -1.4222  -2.9136   7.1052  (Å; length 7.810)
element  fractional position   moment (μB)
Mn       0.9273 0.9987 0.6658  +3.17
Mn       0.2531 0.0046 0.9971  +3.21
Mn       0.0736 0.0016 0.3335  +3.17
Mn       0.7478 0.9958 0.0022  +3.21
Ni       0.5822 0.9851 0.3276  +1.73
Ni       0.4187 0.0152 0.6717  +1.73

Collinear spin orders in r²SCAN+U, polymorph S5: the lowest 14 of 50, each against parallel spins in its own supercell (rows of the matrix on the primitive cell)
supercell    spins         above parallel (meV a primitive cell)  gap (eV)
100/020/001  uuududdddudu  -59.168                                1.41
100/010/001  uuuudd        -56.724                                1.16
101/011/002  uuuuuduuuudu  -33.765                                1.15
100/010/001  uuuuud        -28.832                                0.99
100/020/001  uuuduuddduuu  -28.361                                1.07
100/020/001  uuudduddduud  -0.415                                 1.12
101/010/002  uddududuudud  22.130                                 1.60
100/011/002  uududddduduu  22.784                                 1.34
101/011/002  uddduuduuudd  24.989                                 1.53
100/011/002  uuuuudddddud  64.303                                 1.21
101/011/002  udddudduuuud  79.109                                 1.33
100/011/002  uuduuudduddd  83.518                                 1.24
101/011/002  uduudududdud  111.048                                1.47
101/010/002  ududuudududd  115.804                                1.27

The order that is called the lowest from here on, polymorph S5
uuududdddudu in 100/020/001


Our DFT code, HSE06, polymorph S5, the lowest order, run in supercell 100/020/001
Crystal: 40 atoms, lattice volume = 526.803 Å³
Magnetization: 0.0000 μB (208.0000 up, 208.0000 down)
Absolute magnetization: 35.6934 μB (∫|ρ↑−ρ↓|, with the PAW one-centre terms)
E sigma→0 (E₀):  -123407.843374 eV

Our DFT code, HSE06, polymorph S5, a rival (uuuudd in 100/010/001), run in supercell 100/020/001
Crystal: 40 atoms, lattice volume = 526.803 Å³
Magnetization: 16.0000 μB (216.0000 up, 200.0000 down)
Absolute magnetization: 35.7111 μB (∫|ρ↑−ρ↓|, with the PAW one-centre terms)
E sigma→0 (E₀):  -123407.842191 eV


Classical Monte Carlo on the fitted couplings, without anisotropy, polymorph S5. Those that aren't determined keep the damped fit's own values. The order parameter m is the root of the spins' share in their strongest wavevector, and the other columns are the largest cell's. χ is from the net moment's mean square with nothing subtracted, so in a cell with a net moment it grows with the cell
T (K)  m, 384 spins  m, 1296 spins  m, 4800 spins  C (k_B a spin)  χ (μB/T a spin)  net moment / saturation  wavevector
39.9   0.741         0.779          0.770          1.06            0.234            0.032                    0 0.5 0
50     0.687         0.746          0.755          1.07            0.17             0.030                    0 0.5 0
65.5   0.644         0.676          0.690          0.99            0.312            0.046                    0 0.5 0
81     0.585         0.584          0.549          1.02            0.298            0.051                    0 0.5 0
108    0.527         0.460          0.432          0.92            0.249            0.054                    0 0.5 0
143    0.476         0.382          0.330          1.01            0.398            0.079                    0 0.5 0
176    0.399         0.279          0.184          0.91            0.233            0.066                    0 0.3 0
234    0.280         0.171          0.101          0.67            0.0546           0.037                    0 0.4 0
300    0.241         0.144          0.082          0.42            0.0245           0.028                    0 0.4 0

Peaks in that Monte Carlo, polymorph S5
spins  peak of m's variance (K)  maximum of smoothed C (K)  its height (k_B a spin)
384    74.78                     42.9                       1.19
1296   59.76                     5                          1.23
4800   126.9                     164                        1.16
peak of m's variance for 8 sets of couplings drawn from the fit's errors, each cooled through half as many temperatures, 384 spins (K): 152.0, 238.21, 30.34, 212.54, 169.97, 189.03, 104.49, 107.9
their standard deviation (K): 67.38
m at the lowest temperature (2 K), from the smallest cell to the largest: 0.989, 0.988, 0.988
the largest cell's strongest wavevector at the 44 temperatures below the peak: 0 0.5 0 at 41; 0 0.4 0 at 3
its highest m there: 0.988

The lowest order after its own relaxation in r²SCAN+U+D4, polymorph S5. A supercell has its own k-mesh, so this energy doesn't compare with the primitive cell's
state         atoms  volume (Å³ an atom)  space group  E (eV)         gap (eV)  moments (μB)
lowest order  40     13.165               P-1          -123541.35657  1.404     O |m| 0.12 to 0.33 Mn +3.17,+3.21,+3.17,-3.21,-3.17,-3.21,-3.17,+3.21 Ni +1.73,-1.73,-1.73,+1.73


Our DFT code, the lowest of the runs with spin–orbit coupling, polymorph S5. Fully relativistic potentials give this energy a zero of its own.
  R²SCAN+U gives a shell that isn't half full too little orbital moment, in an f shell by several times, so its orbital and total
  moments here are unreliable
Magnetization: |M| = 0.0000 μB,  M = (-0.0000, -0.0000, -0.0000) μB
E sigma→0 (E₀):  -123422.738403 eV
--- Hubbard shell moments (per corrected site; Tr N in electrons; μ in μ_B) ---
  shell 0 (Mn): Tr N=4.9074  μ_S=(-0.9470, +3.0910, +1.6501)  μ_L=(+0.0035, -0.0087, -0.0051)  μ=(-0.9435, +3.0823, +1.6449)
  shell 1 (Mn): Tr N=4.9100  μ_S=(-0.9593, +3.1315, +1.6714)  μ_L=(+0.0026, -0.0100, -0.0056)  μ=(-0.9567, +3.1215, +1.6658)
  shell 2 (Mn): Tr N=4.9074  μ_S=(-0.9470, +3.0910, +1.6501)  μ_L=(+0.0035, -0.0087, -0.0051)  μ=(-0.9435, +3.0823, +1.6449)
  shell 3 (Mn): Tr N=4.9100  μ_S=(+0.9593, -3.1315, -1.6714)  μ_L=(-0.0026, +0.0100, +0.0056)  μ=(+0.9567, -3.1215, -1.6658)
  shell 4 (Ni): Tr N=8.2137  μ_S=(-0.4575, +1.4933, +0.7973)  μ_L=(-0.0226, +0.0731, +0.0390)  μ=(-0.4801, +1.5663, +0.8363)
  (the other shells' lines are left out)



Our DFT code, high-frequency dielectric tensor by linear response in HSE06, polymorph S5, and the hybrid's share of exact exchange
  5.585    0.148    0.008
  0.148    4.118   -0.661
  0.008   -0.661    5.505
3 / trace = 3 / 15.207 = 0.197
Our DFT code warned that the k-mesh looks too coarse for this response.

On the structure relaxed in r2SCAN+EpsX+D4, polymorph S5 (40 atoms, P-1, 12.43 Å³ an atom). The gaps are between the points of a coarse k-mesh, and so are upper limits
method and order                E (eV)         gap (eV)  net moment (μB)  moments (μB)
r2SCAN+EpsX+D4, lowest order    -123537.53306  3.578     0.0              Mn +2.61,+2.63,+2.61,-2.63,-2.61,-2.63,-2.61,+2.63 Ni +1.69,-1.69,-1.69,+1.69
r2SCAN+EpsX+D4, parallel spins  -123537.33409  3.215     32.0             Mn +2.60,+2.62,+2.60,+2.62,+2.60,+2.62,+2.60,+2.62 Ni +1.71,+1.71,+1.71,+1.71
HSE06+D4, lowest order          -123416.19477  3.028     0.0              Mn +2.59,+2.61,+2.59,-2.61,-2.59,-2.61,-2.59,+2.61 Ni +1.66,-1.66,-1.66,+1.66

The lowest order's own cell after that relaxation, and its moments over 0.3 μB, polymorph S5
a =  -5.7614   0.0246   0.0081  (Å; length 5.761)
b =   1.3657   2.8450  -6.8995  (Å; length 7.587)
c =  -1.7880  -9.6403  -6.9251  (Å; length 12.004)
element  fractional position   moment (μB)
Mn       0.5697 0.8342 0.5010  +2.61
Mn       0.2480 0.5060 0.4973  +2.63
Mn       0.4295 0.1667 0.4989  +2.61
Mn       0.2513 0.9948 0.0025  -2.63
Ni       0.4128 0.6654 0.0064  +1.69
Ni       0.0865 0.8354 0.4934  -1.69
Mn       0.0698 0.3342 0.0010  -2.61
Mn       0.7480 0.0060 0.9973  -2.63
Mn       0.9295 0.6667 0.9989  -2.61
Mn       0.7513 0.4948 0.5025  +2.63
Ni       0.9128 0.1654 0.5064  -1.69
Ni       0.5865 0.3354 0.9934  +1.69

Starting structure, polymorph S9, as r²SCAN+rVV10 relaxed it
atoms  volume (Å³ an atom)
40     10.515

Our DFT code, linear response in r²SCAN+U, polymorph S9, in a first state, with U in = Mn 4.0 eV, Ni 4.0 eV, cell repeated 2×1×1
Crystal: 80 atoms, lattice volume = 841.186 Å³
Mn (atom 24 and its equivalents): n₀ = 4.9032, χ₀ = -0.3001 eV⁻¹, χ = -0.1087 eV⁻¹, U = 5.865 eV
Mn (atom 26 and its equivalents): n₀ = 4.9505, χ₀ = -0.2934 eV⁻¹, χ = -0.1098 eV⁻¹, U = 5.697 eV
Mn (atom 28 and its equivalents): n₀ = 4.9060, χ₀ = -0.2969 eV⁻¹, χ = -0.1085 eV⁻¹, U = 5.848 eV
Mn (atom 30 and its equivalents): n₀ = 4.9392, χ₀ = -0.2977 eV⁻¹, χ = -0.1098 eV⁻¹, U = 5.751 eV
Ni (atom 32 and its equivalents): n₀ = 8.1954, χ₀ = -0.0724 eV⁻¹, χ = -0.0514 eV⁻¹, U = 5.627 eV
Ni (atom 34 and its equivalents): n₀ = 8.1961, χ₀ = -0.0735 eV⁻¹, χ = -0.0520 eV⁻¹, U = 5.596 eV

Our DFT code, linear response in r²SCAN+U, polymorph S9, in the lowest state of the search below, with U in = Mn 5.79 eV, Ni 5.61 eV, cell repeated 2×1×1
Crystal: 80 atoms, lattice volume = 841.186 Å³
Mn (atom 24 and its equivalents): n₀ = 4.8824, χ₀ = -0.2608 eV⁻¹, χ = -0.1017 eV⁻¹, U = 5.996 eV
Mn (atom 26 and its equivalents): n₀ = 4.9225, χ₀ = -0.2632 eV⁻¹, χ = -0.1040 eV⁻¹, U = 5.814 eV
Mn (atom 28 and its equivalents): n₀ = 4.8840, χ₀ = -0.2597 eV⁻¹, χ = -0.1018 eV⁻¹, U = 5.973 eV
Mn (atom 30 and its equivalents): n₀ = 4.9132, χ₀ = -0.2651 eV⁻¹, χ = -0.1037 eV⁻¹, U = 5.876 eV
Ni (atom 32 and its equivalents): n₀ = 8.1709, χ₀ = -0.0581 eV⁻¹, χ = -0.0440 eV⁻¹, U = 5.524 eV
Ni (atom 34 and its equivalents): n₀ = 8.1713, χ₀ = -0.0588 eV⁻¹, χ = -0.0444 eV⁻¹, U = 5.490 eV

U by element, polymorph S9. The U used comes from the state before the last search, as the mean over that element's sites, and the last column is how far it moves when recalculated in that search's lowest state
element  U used (eV)  from             change (eV)
Mn       5.79         linear response  0.12
Ni       5.61         linear response  -0.1

Occupation-matrix control in r²SCAN+U, polymorph S9, Mn with 3 electrons: 12 of 12 starts converged, and the lowest 10 end within 1 meV an ion of each other
above lowest (eV an ion)  gap (eV)  moments (μB)
0.0000                    1.23      O |m| 0.10 to 0.17 Mn |m| 2.92 to 3.12 Ni |m| 1.71 to 1.71

Occupation-matrix control in r²SCAN+U, polymorph S9, Ni with 8 electrons: 12 of 12 starts converged (the shell has 10 high-spin fillings), and the lowest 10 are listed
start                               above lowest (eV an ion)  gap (eV)  moments (μB)
↑ z2 xz yz x2-y2 xy, ↓ xz yz xy     0.0000                    1.23      O |m| 0.10 to 0.17 Mn |m| 2.92 to 3.12 Ni |m| 1.71 to 1.71
↑ z2 xz yz x2-y2 xy, ↓ z2 xz xy     0.8724                    1.17      O |m| 0.09 to 0.17 Mn |m| 2.91 to 3.11 Ni |m| 1.73 to 1.74
↑ z2 xz yz x2-y2 xy, ↓ xz x2-y2 xy  0.8725                    1.17      O |m| 0.09 to 0.17 Mn |m| 2.91 to 3.11 Ni |m| 1.73 to 1.74
↑ z2 xz yz x2-y2 xy, ↓ xz yz x2-y2  0.8729                    1.17      O |m| 0.09 to 0.17 Mn |m| 2.91 to 3.11 Ni |m| 1.73 to 1.74
↑ z2 xz yz x2-y2 xy, ↓ z2 yz xy     0.8729                    1.16      O |m| 0.09 to 0.17 Mn |m| 2.91 to 3.11 Ni |m| 1.73 to 1.74
↑ z2 xz yz x2-y2 xy, ↓ yz x2-y2 xy  0.8730                    1.16      O |m| 0.09 to 0.17 Mn |m| 2.91 to 3.11 Ni |m| 1.73 to 1.74
↑ xz yz x2-y2 xy, ↓ xz yz x2-y2 xy  0.9782                    1.18      O |m| 0.10 to 0.19 Mn |m| 2.91 to 3.09 Ni |m| 0.01 to 0.01
↑ z2 xz yz xy, ↓ z2 xz yz xy        0.9807                    1.10      O |m| 0.13 to 0.20 Mn |m| 2.91 to 3.09 Ni |m| 0.01 to 0.01
↑ z2 xz yz x2-y2 xy, ↓ z2 yz x2-y2  2.3938                    1.14      O |m| 0.11 to 0.17 Mn |m| 2.91 to 3.10 Ni |m| 1.77 to 1.77
↑ z2 xz yz x2-y2 xy, ↓ z2 xz x2-y2  2.3939                    1.12      O |m| 0.11 to 0.17 Mn |m| 2.91 to 3.10 Ni |m| 1.77 to 1.77

U-ramping in r²SCAN+U, polymorph S9
share of U  E (eV)         gap (eV)
0           -123567.62277  1.273
0.1         -123564.10905  1.359
0.2         -123560.67367  1.387
0.4         -123554.0291   1.412
0.6         -123547.6835   1.389
0.8         -123541.64745  1.324
1           -123535.94253  1.23

The routes to the ground state at that U, polymorph S9. Each is named for its start, which the run is free to leave. The fillings tried have the nominal charge's count of electrons, or one within an electron of it. Where none of them beat the state that the search began with, an element's lowest filling is that state's
route                          E (eV)         gap (eV)  moments (μB)
lowest of all                  -123535.94254  1.23      O |m| 0.10 to 0.17 Mn +3.12,+3.12,+2.92,+2.92,+3.10,+3.10,+2.96,+2.96 Ni +1.71,+1.71,+1.71,+1.71
each element's lowest filling  -123535.94254  1.23      O |m| 0.10 to 0.17 Mn +3.12,+3.12,+2.92,+2.92,+3.10,+3.10,+2.96,+2.96 Ni +1.71,+1.71,+1.71,+1.71
Our code's search              -123535.94254  1.23      O |m| 0.10 to 0.17 Mn +3.12,+3.12,+2.92,+2.92,+3.10,+3.10,+2.96,+2.96 Ni +1.71,+1.71,+1.71,+1.71
U-ramping                      -123535.94253  1.23      O |m| 0.10 to 0.17 Mn +3.12,+3.12,+2.92,+2.92,+3.10,+3.10,+2.96,+2.96 Ni +1.71,+1.71,+1.71,+1.71

Unlike fillings after relaxation of the cell and atoms in r²SCAN+U+D4, polymorph S9. The spin orders are calculated on filling 1
state      atoms  volume (Å³ an atom)  space group  E (eV)         gap (eV)  moments (μB)
filling 1  40     11.053               R-3          -123540.81754  0.727     O |m| 0.18 to 0.26 Mn +3.50,+3.51,+3.08,+3.08,+3.37,+3.37,+3.18,+3.18 Ni +1.72,+1.72,+1.72,+1.72
filling 2  40     10.945               P-1          -123536.77929  0.627     O |m| 0.17 to 0.26 Mn +3.39,+3.39,+3.05,+3.05,+3.32,+3.32,+3.15,+3.15 Ni -0.02,-0.02,-0.02,-0.02

The same in HSE06+D4, polymorph S9
state      E (eV)         gap (eV)  moments (μB)
filling 1  -123413.83725  1.934     Mn +2.99,+2.99,+2.69,+2.69,+2.89,+2.89,+2.74,+2.74 Ni +1.70,+1.70,+1.69,+1.69
filling 2  -123411.31098  1.915     O |m| 0.01 to 0.10 Mn +2.88,+2.88,+2.67,+2.67,+2.83,+2.83,+2.71,+2.71 Ni -0.00,-0.00,-0.00,-0.00

The primitive cell to which the supercells and wavevectors below refer, and its spins, polymorph S9
a =   5.1446   0.0004   0.0055  (Å; length 5.145)
b =  -2.5716   4.4556  -0.0076  (Å; length 5.144)
c =   2.5268   1.5056  19.2872  (Å; length 19.510)
element  fractional position   moment (μB)
Mn       0.5936 0.5461 0.8628  +3.50
Mn       0.4079 0.4553 0.1371  +3.50
Mn       0.0784 0.7907 0.1312  +3.08
Mn       0.9231 0.2107 0.8687  +3.08
Mn       0.2593 0.3804 0.3615  +3.37
Mn       0.7422 0.6210 0.6384  +3.37
Mn       0.4170 0.9585 0.6261  +3.18
Mn       0.5845 0.0429 0.3738  +3.18
Ni       0.3255 0.9123 0.7645  +1.72
Ni       0.6760 0.0891 0.2354  +1.72
Ni       0.9881 0.7450 0.2676  +1.72
Ni       0.0134 0.2564 0.7323  +1.72

Collinear spin orders in r²SCAN+U, polymorph S9: the lowest 14 of 35, each against parallel spins in its own supercell (rows of the matrix on the primitive cell)
supercell    spins                     above parallel (meV a primitive cell)  gap (eV)
100/010/001  udduduududdu              92.379                                 0.90
100/010/001  uuuuuuuuuuud              95.447                                 0.72
100/010/001  udduuuuuuudu              111.791                                0.91
100/010/001  uuuudddddduu              124.448                                0.88
100/010/001  udduuddududu              210.395                                1.11
100/010/001  udduudduuuuu              334.386                                0.88
100/010/001  uuuudddduudd              348.933                                0.76
100/010/001  uuuuuuuudddd              365.180                                0.70
100/010/001  uuuuuduuuudd              424.620                                0.74
100/010/001  udduudduudud              439.480                                0.93
100/010/001  udduududdudu              446.752                                1.05
100/010/001  udduduudduud              451.398                                0.94
101/011/002  dduududuudduudddudududdu  468.513                                0.85
101/011/002  uuduudduudduduudddduduud  484.773                                0.89

The order that is called the lowest from here on, polymorph S9
uuuuuuuuuuuu in 100/010/001

Heisenberg fit, E = −Σ J s·s′ over pairs of unit spins within 7.0 Å, polymorph S9: 35 orders, rms energy 572.735 meV, rms miss of an order that is left out 34.066 meV
pair   distance (Å)  pairs a cell  J (meV)         error (meV)
Mn–Mn  2.97–2.98     12            20.869          0.657
Mn–Mn  4.33–4.33     2             -0.313          2.842
Mn–Mn  4.87–4.87     1             not determined
Mn–Mn  5.14–5.34     31            2.025           0.416
Mn–Mn  5.44–5.54     12            1.139           0.519
Mn–Mn  5.86–5.98     27            1.917           0.402
Mn–Mn  6.11–6.11     3             not determined
Mn–Mn  6.72–6.72     12            not determined
Mn–Ni  2.63–2.67     4             -1.202          2.497
Mn–Ni  3.48–3.61     24            0.939           0.497
Mn–Ni  3.84–3.89     12            13.140          0.707
Mn–Ni  5.78–5.80     24            -0.083          0.447
Mn–Ni  6.21–6.28     24            0.542           0.436
Mn–Ni  6.42–6.45     12            not determined
Ni–Ni  3.03–3.03     6             0.780           1.118
Ni–Ni  5.14–5.15     12            1.248           0.787
Ni–Ni  5.97–5.97     6             0.288           0.816

Our DFT code, HSE06, polymorph S9, the lowest order, run in supercell 100/010/001
Crystal: 40 atoms, lattice volume = 442.100 Å³
Magnetization: 32.0000 μB (224.0000 up, 192.0000 down)
Absolute magnetization: 36.0262 μB (∫|ρ↑−ρ↓|, with the PAW one-centre terms)
E sigma→0 (E₀):  -123404.896371 eV

Our DFT code, HSE06, polymorph S9, a rival (udduduududdu in 100/010/001), run in supercell 100/010/001
Crystal: 40 atoms, lattice volume = 442.100 Å³
Magnetization: 0.0000 μB (208.0000 up, 208.0000 down)
Absolute magnetization: 35.9402 μB (∫|ρ↑−ρ↓|, with the PAW one-centre terms)
E sigma→0 (E₀):  -123404.877536 eV

That rival above the lowest order, polymorph S9. It is the closest among the orders that fit one supercell with the lowest, kept their moments before the hybrid and differ from it in the fitted pairs' alignments. The hybrid's difference is rounded to a hundredth of a meV
functional  meV a primitive cell
r²SCAN+U    92.379
HSE06       18.840

Classical Monte Carlo on the fitted couplings, without anisotropy, polymorph S9. Those that aren't determined keep the damped fit's own values. The order parameter m is the root of the spins' share in their strongest wavevector, and the other columns are the largest cell's. χ is from the net moment's mean square with nothing subtracted, so in a cell with a net moment it grows with the cell
T (K)  m, 864 spins  m, 1536 spins  m, 3456 spins  C (k_B a spin)  χ (μB/T a spin)  net moment / saturation  wavevector
98.7   0.872         0.869          0.866          1.12            45.8             0.875                    0 0 0
131    0.823         0.819          0.815          1.12            30.8             0.827                    0 0 0
162    0.772         0.767          0.762          1.21            22               0.777                    0 0 0
215    0.673         0.665          0.657          1.64            12.4             0.673                    0 0 0
285    0.480         0.469          0.454          1.59            4.47             0.464                    0 0 0
353    0.232         0.188          0.140          0.65            0.107            0.074                    0 0.083 0
468    0.206         0.163          0.113          0.20            0.0166           0.033                    0 0.083 0.5
600    0.201         0.154          0.107          0.11            0.00785          0.026                    0.083 0 0.5

Peaks in that Monte Carlo, polymorph S9
spins  peak of m's variance (K)  maximum of smoothed C (K)  its height (k_B a spin)
864    309.16                    300                        1.89
1536   315.24                    300                        1.69
3456   309.7                     300                        1.73
peak of m's variance for 8 sets of couplings drawn from the fit's errors, each cooled through half as many temperatures, 864 spins (K): 308.11, 293.99, 310.65, 314.78, 296.56, 296.39, 295.62, 303.0
their standard deviation (K): 7.94
m at the lowest temperature (2 K), from the smallest cell to the largest: 0.998, 0.998, 0.998
the largest cell's strongest wavevector at the 56 temperatures below the peak: 0 0 0 at 56
its highest m there: 0.998

The lowest order after its own relaxation in r²SCAN+U+D4, polymorph S9
state         atoms  volume (Å³ an atom)  space group  E (eV)         gap (eV)  moments (μB)
lowest order  40     11.053               R-3          -123540.81676  0.718     O |m| 0.18 to 0.26 Mn +3.50,+3.50,+3.08,+3.08,+3.37,+3.37,+3.18,+3.18 Ni +1.72,+1.72,+1.71,+1.71


Our DFT code, the lowest of the runs with spin–orbit coupling, polymorph S9. Fully relativistic potentials give this energy a zero of its own.
  R²SCAN+U gives a shell that isn't half full too little orbital moment, in an f shell by several times, so its orbital and total
  moments here are unreliable
Magnetization: |M| = 31.9907 μB,  M = (-0.4220, +0.8575, +31.9764) μB
E sigma→0 (E₀):  -123421.395274 eV
--- Hubbard shell moments (per corrected site; Tr N in electrons; μ in μ_B) ---
  shell 0 (Mn): Tr N=4.9048  μ_S=(-0.0524, +0.1063, +3.9657)  μ_L=(+0.0001, -0.0004, -0.0137)  μ=(-0.0522, +0.1059, +3.9520)
  shell 1 (Mn): Tr N=4.9050  μ_S=(-0.0524, +0.1064, +3.9672)  μ_L=(+0.0001, -0.0004, -0.0137)  μ=(-0.0523, +0.1060, +3.9535)
  shell 2 (Mn): Tr N=4.9118  μ_S=(-0.0464, +0.0943, +3.5160)  μ_L=(+0.0002, -0.0003, -0.0142)  μ=(-0.0462, +0.0940, +3.5019)
  shell 3 (Mn): Tr N=4.9117  μ_S=(-0.0464, +0.0943, +3.5159)  μ_L=(+0.0002, -0.0003, -0.0142)  μ=(-0.0462, +0.0939, +3.5017)
  shell 4 (Mn): Tr N=4.8946  μ_S=(-0.0505, +0.1025, +3.8230)  μ_L=(+0.0001, -0.0004, -0.0134)  μ=(-0.0503, +0.1021, +3.8096)
  (the other shells' lines are left out)



Peaks in that Monte Carlo, polymorph S9
spins  peak of m's variance (K)  maximum of smoothed C (K)  its height (k_B a spin)
864    311.07                    298                        1.77
1536   316.45                    298                        1.83
3456   317.14                    298                        1.73
peak of m's variance for 8 sets of couplings drawn from the fit's errors, each cooled through half as many temperatures, 864 spins (K): 315.78, 293.31, 319.87, 297.01, 304.87, 306.19, 305.09, 313.99
their standard deviation (K): 9.16
m at the lowest temperature (2 K), from the smallest cell to the largest: 0.998, 0.998, 0.998
the largest cell's strongest wavevector at the 55 temperatures below the peak: 0 0 0 at 55
its highest m there: 0.998

Our DFT code, high-frequency dielectric response in HSE06, polymorph S9
The run left the spins that it started with, so it sets no share of exact exchange, and the final method is HSE06+D4.


